# Phonons of MgH2 in DFT: KRb4Mg9Au4H27

Calculated with VASP (r²SCAN+rVV10) and phonopy.

## The displacements

| Run | Atom | Displacement (Å) | Energy above the undisplaced cell (meV) | Restoring force over displacement (eV/Å²) | Electronic steps |
| --- | --- | --- | --- | --- | --- |
| 1 | Mg 1 | 0.0166 0.0000 0.0111 | 1.59 | 7.318 | 8 |
| 2 | H 33 | 0.0166 0.0000 0.0111 | 1.02 | 4.198 | 8 |
| 3 | H 33 | −0.0166 0.0000 −0.0111 | 0.94 | 4.296 | 8 |
| 4 | Mg 1 | −0.0166 0.0000 −0.0111 | 1.59 | 7.318 | 8 |

## The run that the report quotes

```
DAV:   2    -0.374076001823E+03   -0.10493E-01   -0.22456E-01   360   0.931E-01    0.910E-01
DAV:   3    -0.374052728719E+03    0.23273E-01   -0.87744E-02   328   0.557E-01    0.363E-01
DAV:   4    -0.374050798920E+03    0.19298E-02   -0.36970E-03   352   0.109E-01    0.161E-01
DAV:   5    -0.374050366692E+03    0.43223E-03   -0.36992E-04   320   0.383E-02    0.234E-02
DAV:   6    -0.374050372184E+03   -0.54918E-05   -0.50990E-05   368   0.134E-02    0.938E-03
DAV:   7    -0.374050368627E+03    0.35569E-05   -0.10783E-06   200   0.228E-03    0.272E-03
DAV:   8    -0.374050366303E+03    0.23232E-05   -0.27941E-07   192   0.101E-03
   1 F= -.37405037E+03 E0= -.37405037E+03  d E =-.964050E-16
```

```
  FREE ENERGIE OF THE ION-ELECTRON SYSTEM (eV)
  ---------------------------------------------------
  free  energy   TOTEN  =      -374.05036630 eV

  energy  without entropy=     -374.05036630  energy(sigma->0) =     -374.05036630
 POSITION                                       TOTAL-FORCE (eV/Angst)
 -----------------------------------------------------------------------------------
     -5.82651      3.10605      5.97848         0.006981     -0.000195      0.007923
     -5.82651      3.10605      8.96772         0.016449      0.009496      0.025600
      3.10605      3.10605      5.97848        -0.002346     -0.002744     -0.002553
      3.10605      3.10605      8.96772        -0.001947     -0.002333     -0.000778
     -1.36023      3.10605      5.97848        -0.003391     -0.002968      0.000578
     -1.36023      3.10605      8.96772        -0.004623     -0.003105     -0.001190
     -1.36023      3.10605     11.95696        -0.005736     -0.002741     -0.001574
     -1.36023      3.10605      2.98924        -0.004524     -0.003015      0.002245
      3.10605      7.57234     11.95696        -0.001794     -0.002003     -0.000403
     -5.82651      7.57234      8.96772        -0.001929     -0.003241     -0.000222
     -5.82651      7.57234     11.95696        -0.001024     -0.001517      0.001507
      3.10605      7.57234      8.96772        -0.001303     -0.000290     -0.000825
     -1.36023      7.57234      5.97848        -0.003774     -0.003863     -0.000231
     -1.36023      7.57234      8.96772        -0.003418     -0.003510      0.000652
     -1.36023      7.57234     11.95696        -0.003335     -0.002212     -0.000010
     -1.36023      7.57234     14.94619        -0.003843     -0.002715     -0.000527
     -5.33919      0.87291      7.47310         0.024177     -0.018554      0.006958
      3.59337      0.87291      4.48386         0.002182     -0.000215     -0.003853
      3.59337      0.87291      7.47310         0.002717     -0.002630     -0.001139
     -5.33919      0.87291      4.48386         0.005766     -0.003820     -0.000168
     -0.87291      0.87291      7.47310         0.001660     -0.002306     -0.000680
     -0.87291      0.87291     10.46234        -0.000190     -0.003158     -0.002771
     -0.87291      0.87291      1.49462        -0.000381     -0.004619      0.002283
     -0.87291      0.87291      4.48386         0.002918     -0.002583      0.000453
     -5.33919      5.33919      7.47310         0.003467     -0.005552      0.002309
     -5.33919      5.33919     10.46234         0.002520     -0.005296     -0.001975
      3.59337      5.33919      7.47310         0.002631     -0.002373     -0.000680
      3.59337      5.33919     10.46234         0.003097     -0.002196     -0.000338
     -0.87291      5.33919      7.47310         0.002339     -0.003002     -0.000289
     -0.87291      5.33919     10.46234         0.001550     -0.001824     -0.000742
     -0.87291      5.33919     13.45158        -0.000602      0.000732     -0.000073
     -0.87291      5.33919      4.48386         0.002800     -0.003070      0.000514
     -7.57234      1.36023      5.97848         0.020380      0.013140      0.022878
      1.36023      1.36023      2.98924         0.012539      0.005495      0.007571
      1.36023      1.36023      5.97848         0.003365      0.003079     -0.000729
      1.36023      1.36023      8.96772         0.002954      0.002680     -0.002518
     -3.10605      1.36023      5.97848         0.000779      0.002415      0.002302
     -3.10605      1.36023      8.96772        -0.000454      0.002696     -0.001539
      5.82651      1.36023      5.97848         0.000693      0.002312     -0.001147
     -3.10605      1.36023      2.98924         0.001931      0.002447      0.000603
      1.36023      5.82651     11.95696         0.004005      0.005122     -0.000793
     -7.57234      5.82651      8.96772         0.004281      0.003907      0.001547
      1.36023      5.82651      5.97848         0.003371      0.002174     -0.000170
      1.36023      5.82651      8.96772         0.003506      0.003403     -0.000358
     -3.10605      5.82651      5.97848         0.001887      0.001898      0.000704
     -3.10605      5.82651      8.96772         0.001537      0.001544     -0.000202
     -3.10605      5.82651     11.95696         0.001468      0.002699     -0.000492
      5.82651      5.82651      8.96772         0.001971      0.003206      0.000035
      0.87291      3.59337     13.45158         0.018086     -0.012015      0.007390
      0.87291      3.59337      4.48386         0.000443      0.001620      0.000166
      0.87291      3.59337      7.47310        -0.002600      0.002793     -0.000819
      0.87291      3.59337     10.46234        -0.003134      0.005176     -0.003460
     -3.59337      3.59337      7.47310        -0.005769      0.000736      0.002633
     -3.59337      3.59337     10.46234        -0.005466      0.002254     -0.002450
      5.33919      3.59337      7.47310        -0.003641      0.003109     -0.000372
      5.33919      3.59337     10.46234        -0.002374      0.002839      0.000762
      0.87291      8.05965     13.45158        -0.002680      0.003051     -0.000371
      0.87291      8.05965     16.44081        -0.002800      0.000116     -0.001673
      0.87291      8.05965      7.47310        -0.001870     -0.000110      0.002606
      0.87291      8.05965     10.46234        -0.002217      0.003211     -0.000018
      5.33919      8.05965     13.45158        -0.002965      0.002419      0.000019
     -3.59337      8.05965     10.46234        -0.002501      0.002347      0.000819
     -3.59337      8.05965     13.45158        -0.005887      0.006139      0.000242
      5.33919      8.05965     10.46234        -0.003766      0.003615     -0.000423
     -6.68280      2.23314      7.48422        -0.103377      0.011898     -0.108675
      2.23314      2.23314      4.48386        -0.009922     -0.003643      0.021154
      2.23314      2.23314      7.47310        -0.000908     -0.001046      0.002796
      2.23314      2.23314     10.46234        -0.009729     -0.003751      0.020854
     -2.23314      2.23314      7.47310         0.005469     -0.000486     -0.000122
     -2.23314      2.23314     10.46234         0.005240     -0.000730      0.003466
      6.69942      2.23314      7.47310         0.005395     -0.000444     -0.000096
     -2.23314      2.23314      4.48386         0.000718      0.001110     -0.003286
      2.23314      6.69942     13.45158        -0.003208     -0.000472     -0.000101
     -6.69942      6.69942     10.46234        -0.003552      0.002452     -0.001283
      2.23314      6.69942      7.47310        -0.003195     -0.000459     -0.000116
      2.23314      6.69942     10.46234        -0.001712     -0.002070      0.001464
     -2.23314      6.69942      7.47310         0.001440      0.001764     -0.000210
     -2.23314      6.69942     10.46234         0.001602      0.000290     -0.000069
     -2.23314      6.69942     13.45158         0.003689     -0.002745      0.000374
      6.69942      6.69942     10.46234         0.001615      0.000282     -0.000090
     -4.46628      0.00000      5.97848         0.001198     -0.003518     -0.009139
      4.46628      0.00000      2.98924         0.006961     -0.009323      0.006204
      4.46628      0.00000      5.97848         0.001580     -0.000755      0.002729
     -4.46628      0.00000      2.98924        -0.000149      0.000975      0.000527
      0.00000      0.00000      5.97848        -0.000011     -0.000858      0.000328
      0.00000      0.00000      8.96772         0.001460      0.000607      0.002900
      0.00000      0.00000      0.00000         0.009215      0.011439      0.002692
      0.00000      0.00000      2.98924        -0.001041      0.001205     -0.005669
     -4.46628      4.46628      5.97848        -0.001115      0.001226     -0.005746
     -4.46628      4.46628      8.96772         0.009194      0.011559      0.002866
      4.46628      4.46628      5.97848         0.001448      0.000620      0.002891
      4.46628      4.46628      8.96772        -0.000019     -0.000854      0.000335
      0.00000      4.46628      5.97848        -0.000129      0.000975      0.000506
      0.00000      4.46628      8.96772         0.001575     -0.000728      0.002692
      0.00000      4.46628     11.95696         0.006851     -0.009088      0.006229
      0.00000      4.46628      2.98924         0.001248     -0.003526     -0.009149
 -----------------------------------------------------------------------------------
    total drift:                               -0.000029      0.000359     -0.000005
```

## Frequencies at the wave vectors that the supercell holds, in THz

(0.000, 0.500, 0.500): 3.34 3.34 4.84 4.84 8.52 8.52 17.76 17.76 22.64 22.64 29.99 29.99 31.52 31.52 37.38 37.38 45.03 45.03

(0.250, −0.250, −0.250): 3.89 5.52 6.11 7.90 8.62 9.30 14.61 18.39 19.15 21.92 31.64 32.18 32.85 34.98 37.24 39.43 43.35 44.81

(0.500, 0.500, 0.500): 4.57 4.57 7.23 7.23 11.32 11.32 17.14 17.14 19.07 19.07 33.31 33.31 35.03 35.03 37.17 37.17 44.19 44.19

(0.000, 0.500, 0.000): 4.69 4.69 6.06 6.06 7.01 7.01 15.29 15.29 24.15 24.15 28.90 28.90 33.17 33.17 38.32 38.32 45.07 45.07

(0.500, 0.500, 0.000): 5.12 5.12 6.17 6.17 11.77 11.77 17.87 17.87 18.63 18.63 31.86 31.86 34.40 34.40 39.59 39.59 43.28 43.28

(0.500, 0.000, 0.000): 5.32 5.32 6.58 6.58 11.03 11.03 18.80 18.80 19.15 19.15 34.04 34.04 36.71 36.71 37.26 37.26 43.08 43.08

Further known sources of error: the phonons' missing dipole–dipole term.
